# Thermal expansion and heat capacity: Sr2HSN, polymorph S11

The nominal charges in Sr2HSN are Sr +2, H +1, S -2 and N -3.

Thermal expansion and heat capacity of polymorph S11, from harmonic phonons in the learned potential
| At 300 K | Value | Error bar | The bar covers |
| --- | --- | --- | --- |
| Volume expansion, first order (10⁻⁶/K) | 39.4 | ±1.1 | supercell, mesh and strain; the two theories |
| Volume expansion, quasi-harmonic over volume (10⁻⁶/K) | 39.5 | ±0.8 | the two theories; the fit's range |
| Grüneisen parameter, αBV/Cv | 1.09 | ±0.03 | supercell, mesh and strain; the two theories |
| Cp (J/(K mol of atoms)) | 20.46 | ±0.02 | supercell, mesh and strain; the expansion's bar |
| Vibrational entropy (J/(K mol of atoms)) | 25.96 | ±0.01 | supercell, mesh and strain |
| Static bulk modulus (GPa) | 48.3 | ±0.2 | supercell, mesh and strain |
| Bulk modulus, quasi-harmonic over volume (GPa) | 46.2 | ±0.6 | the fit's range |
| Cp (J/(g K)) | 0.460 | ±0.001 | supercell, mesh and strain; the expansion's bar |
| Debye temperature of the hot limit, from the mean square frequency (K) | 1668 | not calculated | nothing |

Linear expansion of S11 at 300 K, to first order (10⁻⁶/K)
| Run | Along a | Along b | Along c | Least principal value | Middle | Greatest |
| --- | --- | --- | --- | --- | --- | --- |
| Main | 12.0 | 11.7 | 13.9 | 4.8 | 11.7 | 22.9 |
| Repeated with other settings | 10.3 | 12.5 | 13.8 | 3.7 | 12.5 | 22.1 |

Against temperature
| T (K) | Volume expansion, first order (10⁻⁶/K) | Volume expansion, quasi-harmonic over volume (10⁻⁶/K) | Cp, first order (J/(g K)) | Bulk modulus, quasi-harmonic over volume (GPa) |
| --- | --- | --- | --- | --- |
| 100 | 22.7 | 22.4 | 0.260 | 47.7 |
| 200 | 34.5 | 34.4 | 0.401 | 47.0 |
| 300 | 39.4 | 39.5 | 0.460 | 46.2 |
| 400 | 41.8 | 42.1 | 0.490 | 45.5 |
| 600 | 43.8 | 44.7 | 0.520 | 44.2 |
| 900 | 44.9 | 46.3 | 0.545 | 42.3 |

Sources of the error bar on the first-order volume expansion of S11, added in quadrature
| Source | Arithmetic | Change (10⁻⁶/K) |
| --- | --- | --- |
| supercell, mesh and strain | 38.32 − 39.37 | −1.05 |
| the two theories | 39.47 − 39.37 | 0.10 |

Limits and warnings
No bar covers anharmonicity beyond the quasi-harmonic level or the functional's error.
In S11 57% of the rms force at 100 K isn't harmonic, so its values at that temperature and above are rough.
No separate long-range electric term is added to the phonons, so the splitting of longitudinal from transverse optical modes is missing at Γ and rough near it.
Values above room temperature assume that the phase survives.

Wall time and hardware
The relaxation and the phonons at rest, under strain and at each volume, with their tests, in the learned potential, for S11 (10 atoms in the cell): 12 s on one H100 and 20 CPU cores, both shared with up to five other calculations.
